# A comparison of methods: KRb4Mg9Au4H27 (part 1 of 2)

The nominal charges in KRb4Mg9Au4H27 are K +1, Rb +1, Mg +2, Au +1 and H -1.

VASP's OUTCAR for polymorph F1, relaxed in r2SCAN+D3(BJ)
  FREE ENERGIE OF THE ION-ELECTRON SYSTEM (eV)
  ---------------------------------------------------
  free  energy   TOTEN  =      -417.26706577 eV
  energy  without entropy=     -417.26706577  energy(sigma->0) =     -417.26706577
 Edisp (eV)   -3.01738
  in kB      -2.24242    -1.96936    -2.02656    -0.01909     0.01559     0.00350
  external pressure =       -2.08 kB  Pullay stress =        0.00 kB
 VOLUME and BASIS-vectors are now :
 -----------------------------------------------------------------------------
  energy-cutoff  :      600.00
  volume of cell :      657.95
      direct lattice vectors                 reciprocal lattice vectors
     8.710775472  0.007062767  0.000552379     0.114807133 -0.003619443 -0.060814428
     0.287772932  9.371340451 -0.014480930    -0.000084172  0.106654739 -0.036347918
     4.354111308  2.748988072  8.056200552    -0.000008023  0.000191959  0.124066827
  length of vectors
     8.710778353  9.375769025  9.561254522     0.129969892  0.112678354  0.124066976

VASP's OUTCAR for polymorph F1, relaxed in r2SCAN+D4
  FREE ENERGIE OF THE ION-ELECTRON SYSTEM (eV)
  ---------------------------------------------------
  free  energy   TOTEN  =      -416.21550921 eV
  energy  without entropy=     -416.21550921  energy(sigma->0) =     -416.21550921
  Edisp (eV):   -1.93661
  in kB      -1.18056    -0.88007    -0.98722    -0.01412     0.11183    -0.01308
  external pressure =       -1.02 kB  Pullay stress =        0.00 kB
 VOLUME and BASIS-vectors are now :
 -----------------------------------------------------------------------------
  energy-cutoff  :      600.00
  volume of cell :      666.04
      direct lattice vectors                 reciprocal lattice vectors
     8.726340021  0.009321800  0.000294142     0.114601486 -0.003617647 -0.060565817
     0.290704435  9.431684761 -0.013296970    -0.000111989  0.105977990 -0.036216112
     4.362362712  2.768880434  8.088992195    -0.000004351  0.000174342  0.123567464
  length of vectors
     8.726345005  9.436173129  9.598369758     0.129671918  0.111995329  0.123567587

VASP's OUTCAR for polymorph F1, relaxed in r2SCAN+rVV10
  FREE ENERGIE OF THE ION-ELECTRON SYSTEM (eV)
  ---------------------------------------------------
  free  energy   TOTEN  =      -408.52820421 eV
  energy  without entropy=     -408.52820421  energy(sigma->0) =     -408.52820421
  in kB      -2.95904    -2.77185    -2.50922    -0.14797    -0.02552     0.05925
  external pressure =       -2.75 kB  Pullay stress =        0.00 kB
 VOLUME and BASIS-vectors are now :
 -----------------------------------------------------------------------------
  energy-cutoff  :      600.00
  volume of cell :      665.64
      direct lattice vectors                 reciprocal lattice vectors
     8.742081895  0.019001303 -0.000795869     0.114387193  0.003574639  0.062995238
    -0.301624702  9.406499904  0.013924318    -0.000227610  0.106248113  0.036517460
    -4.368299903 -2.789995170  8.090306647     0.000011644 -0.000182513  0.123548056
  length of vectors
     8.742102581  9.411344845  9.608286982     0.130635401  0.112348735  0.123548191

VASP's OUTCAR for polymorph S5, relaxed in r2SCAN+D3(BJ)
  FREE ENERGIE OF THE ION-ELECTRON SYSTEM (eV)
  ---------------------------------------------------
  free  energy   TOTEN  =      -417.24743264 eV
  energy  without entropy=     -417.24743264  energy(sigma->0) =     -417.24743264
 Edisp (eV)   -2.99821
  in kB      -1.72646    -1.71957    -1.65634    -0.00829     0.10597    -0.07744
  external pressure =       -1.70 kB  Pullay stress =        0.00 kB
 VOLUME and BASIS-vectors are now :
 -----------------------------------------------------------------------------
  energy-cutoff  :      600.00
  volume of cell :      661.57
      direct lattice vectors                 reciprocal lattice vectors
     8.730251617 -0.003991371  0.005414574     0.114579980 -0.004084867 -0.060643764
     0.329254968  9.395264159 -0.010757496     0.000071658  0.106391599 -0.037111906
     4.368751856  2.810318889  8.064996136    -0.000076830  0.000144653  0.123983832
  length of vectors
     8.730254209  9.401037878  9.593125023     0.129703215  0.112678618  0.123983941

VASP's OUTCAR for polymorph S5, relaxed in r2SCAN+D4
  FREE ENERGIE OF THE ION-ELECTRON SYSTEM (eV)
  ---------------------------------------------------
  free  energy   TOTEN  =      -416.20608796 eV
  energy  without entropy=     -416.20608796  energy(sigma->0) =     -416.20608796
  Edisp (eV):   -1.91969
  in kB      -2.38863    -2.09503    -2.29594    -0.05343    -0.04456     0.06112
  external pressure =       -2.26 kB  Pullay stress =        0.00 kB
 VOLUME and BASIS-vectors are now :
 -----------------------------------------------------------------------------
  energy-cutoff  :      600.00
  volume of cell :      673.05
      direct lattice vectors                 reciprocal lattice vectors
     8.756842156  0.000365167 -0.001180649     0.114188469 -0.004056737 -0.060205049
     0.334955606  9.474465245 -0.003111738    -0.000009388  0.105535038 -0.036987255
     4.377366054  2.843012974  8.110804379     0.000016618  0.000039898  0.123269380
  length of vectors
     8.756842243  9.480384835  9.645164800     0.129151506  0.111828893  0.123269387

VASP's OUTCAR for polymorph S5, relaxed in r2SCAN+rVV10
  FREE ENERGIE OF THE ION-ELECTRON SYSTEM (eV)
  ---------------------------------------------------
  free  energy   TOTEN  =      -408.51281617 eV
  energy  without entropy=     -408.51281617  energy(sigma->0) =     -408.51281617
  in kB      -1.99297    -1.86890    -1.61226     0.04230    -0.04051     0.05585
  external pressure =       -1.82 kB  Pullay stress =        0.00 kB
 VOLUME and BASIS-vectors are now :
 -----------------------------------------------------------------------------
  energy-cutoff  :      600.00
  volume of cell :      667.03
      direct lattice vectors                 reciprocal lattice vectors
     8.759086446 -0.001656647 -0.002365555     0.114184989  0.003989067  0.063234162
    -0.332865143  9.418980558  0.006883279     0.000030128  0.106142465  0.037222412
    -4.377979411 -2.833786671  8.084296249     0.000033386 -0.000089207  0.123683415
  length of vectors
     8.759086922  9.424862935  9.620441594     0.130585924  0.112479917  0.123683452

VASP's OUTCAR for polymorph S9, relaxed in r2SCAN+D3(BJ)
  FREE ENERGIE OF THE ION-ELECTRON SYSTEM (eV)
  ---------------------------------------------------
  free  energy   TOTEN  =      -417.24117560 eV
  energy  without entropy=     -417.24117560  energy(sigma->0) =     -417.24117560
 Edisp (eV)   -3.04692
  in kB      -0.89495    -0.86937    -1.08534     0.00000     0.00000     0.08880
  external pressure =       -0.95 kB  Pullay stress =        0.00 kB
 VOLUME and BASIS-vectors are now :
 -----------------------------------------------------------------------------
  energy-cutoff  :      600.00
  volume of cell :      651.34
      direct lattice vectors                 reciprocal lattice vectors
     0.000000000  8.775823740 -0.000000000     0.059263054  0.113949417  0.015378311
    -2.282740612 -0.000000000  8.796946809    -0.000468523  0.000000000  0.113554226
     8.427936291 -4.387911870  0.034773569     0.118526107  0.000000000  0.030756621
  length of vectors
     8.775823740  9.088298953  9.501846658     0.129356375  0.113555192  0.122451655

VASP's OUTCAR for polymorph S9, relaxed in r2SCAN+D4
  FREE ENERGIE OF THE ION-ELECTRON SYSTEM (eV)
  ---------------------------------------------------
  free  energy   TOTEN  =      -416.15610095 eV
  energy  without entropy=     -416.15610095  energy(sigma->0) =     -416.15610095
  Edisp (eV):   -1.92317
  in kB      -2.00070    -2.18552    -2.10831     0.00000     0.00000    -0.02439
  external pressure =       -2.10 kB  Pullay stress =        0.00 kB
 VOLUME and BASIS-vectors are now :
 -----------------------------------------------------------------------------
  energy-cutoff  :      600.00
  volume of cell :      662.00
      direct lattice vectors                 reciprocal lattice vectors
     0.000000000  8.791707392 -0.000000000     0.058998456  0.113743549  0.015449149
    -2.326586097 -0.000000000  8.884954454    -0.000064503  0.000000000  0.112532927
     8.473526225 -4.395853696  0.004856951     0.117996912  0.000000000  0.030898299
  length of vectors
     8.791707392  9.184520592  9.545899643     0.129062345  0.112532945  0.121975309

VASP's OUTCAR for polymorph S9, relaxed in r2SCAN+rVV10
  FREE ENERGIE OF THE ION-ELECTRON SYSTEM (eV)
  ---------------------------------------------------
  free  energy   TOTEN  =      -408.51144362 eV
  energy  without entropy=     -408.51144362  energy(sigma->0) =     -408.51144362
  in kB      -1.56764    -1.89379    -2.00481     0.00000    -0.00000     0.07765
  external pressure =       -1.82 kB  Pullay stress =        0.00 kB
 VOLUME and BASIS-vectors are now :
 -----------------------------------------------------------------------------
  energy-cutoff  :      600.00
  volume of cell :      658.11
      direct lattice vectors                 reciprocal lattice vectors
     0.000000000  8.800059537  0.000000000     0.059026279  0.113635595  0.015981326
    -2.390311232  0.000000000  8.828502781    -0.000817265 -0.000000000  0.113048215
     8.454255421 -4.400029769  0.061118791     0.118052558 -0.000000000  0.031962651
  length of vectors
     8.800059537  9.146368084  9.530919798     0.129044771  0.113051169  0.122302975

VASP's OUTCAR for polymorph S4, relaxed in r2SCAN+D3(BJ)
  FREE ENERGIE OF THE ION-ELECTRON SYSTEM (eV)
  ---------------------------------------------------
  free  energy   TOTEN  =      -417.30276410 eV
  energy  without entropy=     -417.30276410  energy(sigma->0) =     -417.30276410
 Edisp (eV)   -3.03724
  in kB      -0.87074    -0.76225    -0.81581    -0.07678     0.02728    -0.01075
  external pressure =       -0.82 kB  Pullay stress =        0.00 kB
 VOLUME and BASIS-vectors are now :
 -----------------------------------------------------------------------------
  energy-cutoff  :      600.00
  volume of cell :      652.64
      direct lattice vectors                 reciprocal lattice vectors
     8.705026871  0.001982593 -0.000399847     0.114874310  0.021006647  0.064027379
    -1.657561836  9.038563620  0.008455107    -0.000024001  0.110608396  0.025924205
    -4.266548284 -1.944576391  8.292793334     0.000005563 -0.000111760  0.120563285
  length of vectors
     8.705027106  9.189298942  9.526554093     0.133179921  0.113605820  0.120563337

VASP's OUTCAR for polymorph S4, relaxed in r2SCAN+D4
  FREE ENERGIE OF THE ION-ELECTRON SYSTEM (eV)
  ---------------------------------------------------
  free  energy   TOTEN  =      -416.25265302 eV
  energy  without entropy=     -416.25265302  energy(sigma->0) =     -416.25265302
  Edisp (eV):   -1.94927
  in kB      -0.75573    -0.80271    -0.71219    -0.04145     0.14559    -0.07469
  external pressure =       -0.76 kB  Pullay stress =        0.00 kB
 VOLUME and BASIS-vectors are now :
 -----------------------------------------------------------------------------
  energy-cutoff  :      600.00
  volume of cell :      663.53
      direct lattice vectors                 reciprocal lattice vectors
     8.721382722 -0.018862020 -0.000930218     0.114713337  0.021185628  0.063757242
    -1.682318533  9.131207922 -0.007309071     0.000239763  0.109579513  0.025989653
    -4.270397642 -1.968077561  8.337351316     0.000013009  0.000098428  0.119972067
  length of vectors
     8.721403168  9.284891339  9.571888647     0.132939709  0.112619666  0.119972108

VASP's OUTCAR for polymorph S4, relaxed in r2SCAN+rVV10
  FREE ENERGIE OF THE ION-ELECTRON SYSTEM (eV)
  ---------------------------------------------------
  free  energy   TOTEN  =      -408.58241892 eV
  energy  without entropy=     -408.58241892  energy(sigma->0) =     -408.58241892
  in kB      -1.37225    -1.47438    -1.24864    -0.05676     0.20634     0.02915
  external pressure =       -1.37 kB  Pullay stress =        0.00 kB
 VOLUME and BASIS-vectors are now :
 -----------------------------------------------------------------------------
  energy-cutoff  :      600.00
  volume of cell :      658.24
      direct lattice vectors                 reciprocal lattice vectors
     8.728329670 -0.005474762 -0.005715669     0.114624282  0.020795132  0.063802720
    -1.658362657  9.061743747  0.025837016     0.000086363  0.110295030  0.026238339
    -4.272936432 -1.976052037  8.320562729     0.000078471 -0.000328203  0.120146532
  length of vectors
     8.728333258  9.212276266  9.560048720     0.132823005  0.113373064  0.120147006

VASP's OUTCAR for polymorph S8, relaxed in r2SCAN+D3(BJ)
  FREE ENERGIE OF THE ION-ELECTRON SYSTEM (eV)
  ---------------------------------------------------
  free  energy   TOTEN  =      -417.25691837 eV
  energy  without entropy=     -417.25691837  energy(sigma->0) =     -417.25691837
 Edisp (eV)   -3.00796
  in kB       0.02446    -0.20520     0.00863    -0.04667    -0.02820    -0.02441
  external pressure =       -0.06 kB  Pullay stress =        0.00 kB
 VOLUME and BASIS-vectors are now :
 -----------------------------------------------------------------------------
  energy-cutoff  :      600.00
  volume of cell :      658.22
      direct lattice vectors                 reciprocal lattice vectors
     8.766679985  0.009988200 -0.006803668     0.114088752  0.022661106  0.059662138
    -1.789934548  8.974917901  0.013908890    -0.000107922  0.111362252  0.024427284
    -4.008951355 -1.838627513  8.364460417     0.000092979 -0.000166747  0.119561348
  length of vectors
     8.766688315  9.151678014  9.456026658     0.130726201  0.114009890  0.119561501

VASP's OUTCAR for polymorph S8, relaxed in r2SCAN+D4
  FREE ENERGIE OF THE ION-ELECTRON SYSTEM (eV)
  ---------------------------------------------------
  free  energy   TOTEN  =      -416.22100431 eV
  energy  without entropy=     -416.22100431  energy(sigma->0) =     -416.22100431
  Edisp (eV):   -1.92578
  in kB      -2.56006    -2.34944    -2.55901    -0.00539     0.02708     0.00175
  external pressure =       -2.49 kB  Pullay stress =        0.00 kB
 VOLUME and BASIS-vectors are now :
 -----------------------------------------------------------------------------
  energy-cutoff  :      600.00
  volume of cell :      671.16
      direct lattice vectors                 reciprocal lattice vectors
     8.795301399 -0.008441608 -0.003456552     0.113742186  0.022739054  0.059266040
    -1.814720565  9.067739099  0.003686346     0.000115445  0.110294261  0.024391052
    -4.014927126 -1.857400513  8.418010045     0.000046654 -0.000038962  0.118806575
  length of vectors
     8.795306129  9.247546523  9.509598814     0.130256720  0.112959111  0.118806591

VASP's OUTCAR for polymorph S8, relaxed in r2SCAN+rVV10
  FREE ENERGIE OF THE ION-ELECTRON SYSTEM (eV)
  ---------------------------------------------------
  free  energy   TOTEN  =      -408.54566566 eV
  energy  without entropy=     -408.54566566  energy(sigma->0) =     -408.54566566
  in kB       0.11060    -0.52533    -0.13529    -0.02941    -0.08573    -0.04451
  external pressure =       -0.18 kB  Pullay stress =        0.00 kB
 VOLUME and BASIS-vectors are now :
 -----------------------------------------------------------------------------
  energy-cutoff  :      600.00
  volume of cell :      666.13
      direct lattice vectors                 reciprocal lattice vectors
     8.792747166  0.001277638 -0.007446871     0.113777073  0.022590240  0.059340001
    -1.806822140  9.020961710  0.030152391     0.000004938  0.110770905  0.024834781
    -4.004860243 -1.882043419  8.395299617     0.000100906 -0.000377804  0.119077712
  length of vectors
     8.792750413  9.200177476  9.490102668     0.130294962  0.113520746  0.119078354

VASP's OUTCAR for polymorph S15, relaxed in r2SCAN+D3(BJ)
  FREE ENERGIE OF THE ION-ELECTRON SYSTEM (eV)
  ---------------------------------------------------
  free  energy   TOTEN  =      -417.14030198 eV
  energy  without entropy=     -417.14030198  energy(sigma->0) =     -417.14030198
 Edisp (eV)   -2.96004
  in kB      -1.85628    -1.70976    -1.68036     0.04007    -0.06534     0.04549
  external pressure =       -1.75 kB  Pullay stress =        0.00 kB
 VOLUME and BASIS-vectors are now :
 -----------------------------------------------------------------------------
  energy-cutoff  :      600.00
  volume of cell :      670.30
      direct lattice vectors                 reciprocal lattice vectors
     8.740290207  0.004945031  0.000833374     0.114404617  0.003501458  0.063755575
    -0.294937964  9.570947830  0.003607455    -0.000062901  0.104465911  0.039824218
    -4.370910856 -3.056618403  8.011142592    -0.000011873 -0.000047406  0.124801574
  length of vectors
     8.740291646  9.575491829  9.624249758     0.131016983  0.111799369  0.124801583

VASP's OUTCAR for polymorph S15, relaxed in r2SCAN+D4
  FREE ENERGIE OF THE ION-ELECTRON SYSTEM (eV)
  ---------------------------------------------------
  free  energy   TOTEN  =      -416.16026879 eV
  energy  without entropy=     -416.16026879  energy(sigma->0) =     -416.16026879
  Edisp (eV):   -1.95734
  in kB      -1.70804    -2.05444    -2.10724     0.05194     0.34098     0.02508
  external pressure =       -1.96 kB  Pullay stress =        0.00 kB
 VOLUME and BASIS-vectors are now :
 -----------------------------------------------------------------------------
  energy-cutoff  :      600.00
  volume of cell :      679.71
      direct lattice vectors                 reciprocal lattice vectors
     8.757918375  0.004591995  0.001907921     0.114166639  0.003653219  0.063479863
    -0.295929506  9.644552325 -0.022816451    -0.000063114  0.103778028  0.039940458
    -4.378615434 -3.102103247  8.053332961    -0.000027226  0.000293155  0.124270310
  length of vectors
     8.757919787  9.649118323  9.677369966     0.130679228  0.111198576  0.124270659

VASP's OUTCAR for polymorph S15, relaxed in r2SCAN+rVV10
  FREE ENERGIE OF THE ION-ELECTRON SYSTEM (eV)
  ---------------------------------------------------
  free  energy   TOTEN  =      -408.40727840 eV
  energy  without entropy=     -408.40727840  energy(sigma->0) =     -408.40727840
  in kB      -1.40470    -1.14202    -1.33820    -0.06156     0.10151     0.02077
  external pressure =       -1.29 kB  Pullay stress =        0.00 kB
 VOLUME and BASIS-vectors are now :
 -----------------------------------------------------------------------------
  energy-cutoff  :      600.00
  volume of cell :      675.59
      direct lattice vectors                 reciprocal lattice vectors
     8.767010730  0.001267955  0.001660943     0.114075985 -0.003493146 -0.060782126
     0.299872428  9.580329470  0.012219973    -0.000007605  0.104431265 -0.039578293
     4.381736269  3.050548647  8.048334283    -0.000023530 -0.000157840  0.124321949
  length of vectors
     8.767010979  9.585029242  9.658216425     0.129305836  0.111679588  0.124322051

VASP's OUTCAR for polymorph S16, relaxed in r2SCAN+D3(BJ)
  FREE ENERGIE OF THE ION-ELECTRON SYSTEM (eV)
  ---------------------------------------------------
  free  energy   TOTEN  =      -417.19690447 eV
  energy  without entropy=     -417.19690447  energy(sigma->0) =     -417.19690447
 Edisp (eV)   -3.04541
  in kB      -2.86924    -2.77908    -2.92274     0.00671     0.05189     0.01449
  external pressure =       -2.86 kB  Pullay stress =        0.00 kB
 VOLUME and BASIS-vectors are now :
 -----------------------------------------------------------------------------
  energy-cutoff  :      600.00
  volume of cell :      651.93
      direct lattice vectors                 reciprocal lattice vectors
     8.763032324  0.005040349  0.003502813     0.114089951  0.002604749  0.060792207
    -0.212912477  9.085846817  0.010278077    -0.000074708  0.110027212  0.028575749
    -4.312114398 -2.128392703  8.183826078    -0.000048739 -0.000139298  0.122130327
  length of vectors
     8.763034474  9.088346920  9.492070130     0.129301949  0.113677466  0.122130416

VASP's OUTCAR for polymorph S16, relaxed in r2SCAN+D4
  FREE ENERGIE OF THE ION-ELECTRON SYSTEM (eV)
  ---------------------------------------------------
  free  energy   TOTEN  =      -416.12633034 eV
  energy  without entropy=     -416.12633034  energy(sigma->0) =     -416.12633034
  Edisp (eV):   -1.93076
  in kB      -3.51960    -3.32460    -3.63464     0.03656    -0.00648    -0.00748
  external pressure =       -3.49 kB  Pullay stress =        0.00 kB
 VOLUME and BASIS-vectors are now :
 -----------------------------------------------------------------------------
  energy-cutoff  :      600.00
  volume of cell :      669.44
      direct lattice vectors                 reciprocal lattice vectors
     8.786030428  0.000000000  0.000000000     0.113817043  0.002812160  0.060502242
    -0.228763799  9.258797480  0.000000000    -0.000000000  0.108005386  0.029235553
    -4.319441972 -2.227553453  8.229287558    -0.000000000 -0.000000000  0.121517202
  length of vectors
     8.786030428  9.261623165  9.557235324     0.128929239  0.111892274  0.121517202

VASP's OUTCAR for polymorph S16, relaxed in r2SCAN+rVV10
  FREE ENERGIE OF THE ION-ELECTRON SYSTEM (eV)
  ---------------------------------------------------
  free  energy   TOTEN  =      -408.46627055 eV
  energy  without entropy=     -408.46627055  energy(sigma->0) =     -408.46627055
  in kB      -1.04727    -1.18255    -0.87136     0.01319     0.32543     0.08940
  external pressure =       -1.03 kB  Pullay stress =        0.00 kB
 VOLUME and BASIS-vectors are now :
 -----------------------------------------------------------------------------
  energy-cutoff  :      600.00
  volume of cell :      654.51
      direct lattice vectors                 reciprocal lattice vectors
     8.781175131  0.014997320  0.003900690     0.113848509  0.002611024  0.060796477
    -0.234120060  9.086275444  0.048189197    -0.000200677  0.109895879  0.029234614
    -4.323010214 -2.186404452  8.189241374    -0.000053047 -0.000647921  0.121910445
  length of vectors
     8.781188804  9.089418895  9.514854493     0.129091099  0.113718104  0.121912178

VASP's OUTCAR for polymorph S12, relaxed in r2SCAN+D3(BJ)
  FREE ENERGIE OF THE ION-ELECTRON SYSTEM (eV)
  ---------------------------------------------------
  free  energy   TOTEN  =      -417.21351810 eV
  energy  without entropy=     -417.21351810  energy(sigma->0) =     -417.21351810
 Edisp (eV)   -3.02362
  in kB      -2.28791    -2.14250    -2.01677    -0.02062     0.08439     0.03481
  external pressure =       -2.15 kB  Pullay stress =        0.00 kB
 VOLUME and BASIS-vectors are now :
 -----------------------------------------------------------------------------
  energy-cutoff  :      600.00
  volume of cell :      657.81
      direct lattice vectors                 reciprocal lattice vectors
     8.827958405 -0.000639776  0.002817532     0.113275074 -0.058762109 -0.008957702
     4.385952991  8.453999146  0.004949442     0.000024605  0.118303856 -0.050231223
     2.638772502  3.742783857  8.816243482    -0.000036215 -0.000047636  0.113458057
  length of vectors
     8.827958878  9.524007019  9.934671633     0.127923681  0.128526179  0.113458073

VASP's OUTCAR for polymorph S12, relaxed in r2SCAN+D4
  FREE ENERGIE OF THE ION-ELECTRON SYSTEM (eV)
  ---------------------------------------------------
  free  energy   TOTEN  =      -416.16911892 eV
  energy  without entropy=     -416.16911892  energy(sigma->0) =     -416.16911892
  Edisp (eV):   -1.95292
  in kB      -1.43868    -1.48403    -1.24621    -0.01697     0.07363     0.05986
  external pressure =       -1.39 kB  Pullay stress =        0.00 kB
 VOLUME and BASIS-vectors are now :
 -----------------------------------------------------------------------------
  energy-cutoff  :      600.00
  volume of cell :      665.33
      direct lattice vectors                 reciprocal lattice vectors
     8.843221504 -0.001344925  0.001880087     0.113073952 -0.058575736 -0.008928876
     4.392861213  8.480157826 -0.001490343     0.000028523  0.117898802 -0.049823136
     2.642095453  3.748075432  8.870757626    -0.000023960  0.000032222  0.112723465
  length of vectors
     8.843221806  9.550408819  9.985944055     0.127657982  0.127994036  0.112723472

VASP's OUTCAR for polymorph S12, relaxed in r2SCAN+rVV10
  FREE ENERGIE OF THE ION-ELECTRON SYSTEM (eV)
  ---------------------------------------------------
  free  energy   TOTEN  =      -408.47650531 eV
  energy  without entropy=     -408.47650531  energy(sigma->0) =     -408.47650531
  in kB      -1.94361    -1.89982    -1.80422    -0.08579     0.04010     0.00946
  external pressure =       -1.88 kB  Pullay stress =        0.00 kB
 VOLUME and BASIS-vectors are now :
 -----------------------------------------------------------------------------
  energy-cutoff  :      600.00
  volume of cell :      663.72
      direct lattice vectors                 reciprocal lattice vectors
     8.851383188  0.000011263  0.005517227     0.112982356 -0.058546541 -0.008965301
     4.398185249  8.484617578  0.019221059     0.000030902  0.117957187 -0.049816778
     2.637708336  3.735515078  8.846665309    -0.000070529 -0.000219772  0.113150770
  length of vectors
     8.851384907  9.556837258  9.958667845     0.127566009  0.128045344  0.113151006

VASP's OUTCAR for polymorph S119, relaxed in r2SCAN+D3(BJ)
  FREE ENERGIE OF THE ION-ELECTRON SYSTEM (eV)
  ---------------------------------------------------
  free  energy   TOTEN  =      -416.79390917 eV
  energy  without entropy=     -416.79390917  energy(sigma->0) =     -416.79390917
 Edisp (eV)   -2.76806
  in kB      -1.54638    -1.54563    -1.61893    -0.04121     0.08172    -0.01750
  external pressure =       -1.57 kB  Pullay stress =        0.00 kB
 VOLUME and BASIS-vectors are now :
 -----------------------------------------------------------------------------
  energy-cutoff  :      600.00
  volume of cell :      717.52
      direct lattice vectors                 reciprocal lattice vectors
     8.758742346  0.000000000  0.000000000     0.114171643 -0.039793493 -0.040640355
     2.953838884  8.474868959  0.000000000    -0.000000000  0.117995925 -0.004587602
     3.571775995  0.375817872  9.666264681    -0.000000000  0.000000000  0.103452578
  length of vectors
     8.758742346  8.974885405 10.311910381     0.127555182  0.118085073  0.103452578

VASP's OUTCAR for polymorph S119, relaxed in r2SCAN+D4
  FREE ENERGIE OF THE ION-ELECTRON SYSTEM (eV)
  ---------------------------------------------------
  free  energy   TOTEN  =      -415.83721984 eV
  energy  without entropy=     -415.83721984  energy(sigma->0) =     -415.83721984
  Edisp (eV):   -1.75088
  in kB      -3.42818    -3.41502    -3.31220    -0.01404    -0.00938     0.06459
  external pressure =       -3.39 kB  Pullay stress =        0.00 kB
 VOLUME and BASIS-vectors are now :
 -----------------------------------------------------------------------------
  energy-cutoff  :      600.00
  volume of cell :      743.97
      direct lattice vectors                 reciprocal lattice vectors
     8.806107017  0.000852655  0.008957599     0.113602062 -0.039504656 -0.039992331
     2.962269371  8.515006118  0.003438818    -0.000007254  0.117443886 -0.004048405
     3.613284569  0.342371254  9.925686137    -0.000102520 -0.000005038  0.100786197
  length of vectors
     8.806111614  9.015563257 10.568457255     0.126749489  0.117513642  0.100786249

VASP's OUTCAR for polymorph S119, relaxed in r2SCAN+rVV10
  FREE ENERGIE OF THE ION-ELECTRON SYSTEM (eV)
  ---------------------------------------------------
  free  energy   TOTEN  =      -408.06666199 eV
  energy  without entropy=     -408.06666199  energy(sigma->0) =     -408.06666199
  in kB      -1.54557    -1.55407    -1.55945     0.08949     0.07662     0.01485
  external pressure =       -1.55 kB  Pullay stress =        0.00 kB
 VOLUME and BASIS-vectors are now :
 -----------------------------------------------------------------------------
  energy-cutoff  :      600.00
  volume of cell :      724.16
      direct lattice vectors                 reciprocal lattice vectors
     8.783715882 -0.010091540 -0.020169148     0.113707126 -0.039572964 -0.041130203
     2.957781784  8.501801861 -0.002933024     0.000125207  0.117577081 -0.004301161
     3.625267323  0.350436902  9.685118793     0.000236832 -0.000046803  0.103164230
  length of vectors
     8.783744835  9.001617441 10.347313430     0.127228234  0.117655793  0.103164513

VASP's OUTCAR for polymorph S142, relaxed in r2SCAN+D3(BJ)
  FREE ENERGIE OF THE ION-ELECTRON SYSTEM (eV)
  ---------------------------------------------------
  free  energy   TOTEN  =      -416.79032391 eV
  energy  without entropy=     -416.79032391  energy(sigma->0) =     -416.79032391
 Edisp (eV)   -2.80490
  in kB      -1.31412    -1.13749    -1.66237     0.01426    -0.12411     0.14486
  external pressure =       -1.37 kB  Pullay stress =        0.00 kB
 VOLUME and BASIS-vectors are now :
 -----------------------------------------------------------------------------
  energy-cutoff  :      600.00
  volume of cell :      707.57
      direct lattice vectors                 reciprocal lattice vectors
     8.777227095  0.008872989 -0.002808422     0.113954966 -0.038288191 -0.046687028
     2.859020835  8.497759175  0.009334433    -0.000118880  0.117717661  0.000380130
     3.878428003 -0.026723211  9.488488164     0.000033846 -0.000127139  0.105376675
  length of vectors
     8.777232029  8.965823903 10.250576840     0.128962779  0.117718335  0.105376757

VASP's OUTCAR for polymorph S142, relaxed in r2SCAN+D4
  FREE ENERGIE OF THE ION-ELECTRON SYSTEM (eV)
  ---------------------------------------------------
  free  energy   TOTEN  =      -415.80050832 eV
  energy  without entropy=     -415.80050832  energy(sigma->0) =     -415.80050832
  Edisp (eV):   -1.73926
  in kB      -3.27884    -3.45135    -3.28932    -0.04202     0.06944    -0.01137
  external pressure =       -3.34 kB  Pullay stress =        0.00 kB
 VOLUME and BASIS-vectors are now :
 -----------------------------------------------------------------------------
  energy-cutoff  :      600.00
  volume of cell :      748.41
      direct lattice vectors                 reciprocal lattice vectors
     8.834041723  0.012806756  0.016424233     0.113337952 -0.038173976 -0.045257048
     2.883425859  8.563839704 -0.002523926    -0.000170771  0.116827772  0.000755817
     3.935481577 -0.058327030  9.904888082    -0.000187980  0.000093069  0.101035490
  length of vectors
     8.834066274  9.036232707 10.658246816     0.127870811  0.116830342  0.101035708

VASP's OUTCAR for polymorph S142, relaxed in r2SCAN+rVV10
  FREE ENERGIE OF THE ION-ELECTRON SYSTEM (eV)
  ---------------------------------------------------
  free  energy   TOTEN  =      -408.06124696 eV
  energy  without entropy=     -408.06124696  energy(sigma->0) =     -408.06124696
  in kB      -2.84164    -2.97080    -2.55257     0.14429     0.06432     0.12361
  external pressure =       -2.79 kB  Pullay stress =        0.00 kB
 VOLUME and BASIS-vectors are now :
 -----------------------------------------------------------------------------
  energy-cutoff  :      600.00
  volume of cell :      718.84
      direct lattice vectors                 reciprocal lattice vectors
     8.821241065 -0.015309936 -0.028892179     0.113143221 -0.038649510 -0.046540458
     2.879280216  8.538830163 -0.091330537     0.000201153  0.117037782 -0.000603117
     3.932294423  0.042323300  9.524544889     0.000345143  0.001005030  0.104844932
  length of vectors
     8.821301666  9.011671120 10.304449817     0.128301158  0.117039509  0.104850317

VASP's OUTCAR for polymorph S395, relaxed in r2SCAN+D3(BJ)
  FREE ENERGIE OF THE ION-ELECTRON SYSTEM (eV)
  ---------------------------------------------------
  free  energy   TOTEN  =      -416.72489324 eV
  energy  without entropy=     -416.72489324  energy(sigma->0) =     -416.72489324
 Edisp (eV)   -3.09087
  in kB      -1.73552    -1.37769    -1.57457     0.06114     0.00972    -0.18075
  external pressure =       -1.56 kB  Pullay stress =        0.00 kB
 VOLUME and BASIS-vectors are now :
 -----------------------------------------------------------------------------
  energy-cutoff  :      600.00
  volume of cell :      639.47
      direct lattice vectors                 reciprocal lattice vectors
     8.712746713  0.020200080 -0.016595404     0.114766793 -0.021554580 -0.030213652
     1.615514838  8.603730772 -0.001401642    -0.000339199  0.116286387 -0.036537697
     2.750367945  2.688065115  8.529614233     0.000223237 -0.000022828  0.117173808
  length of vectors
     8.712785934  8.754088951  9.356523759     0.120618744  0.121891928  0.117174023

VASP's OUTCAR for polymorph S395, relaxed in r2SCAN+D4
  FREE ENERGIE OF THE ION-ELECTRON SYSTEM (eV)
  ---------------------------------------------------
  free  energy   TOTEN  =      -415.66746614 eV
  energy  without entropy=     -415.66746614  energy(sigma->0) =     -415.66746614
  Edisp (eV):   -1.99889
  in kB      -0.30681    -0.31686    -0.42894     0.08405    -0.01410    -0.07340
  external pressure =       -0.35 kB  Pullay stress =        0.00 kB
 VOLUME and BASIS-vectors are now :
 -----------------------------------------------------------------------------
  energy-cutoff  :      600.00
  volume of cell :      648.79
      direct lattice vectors                 reciprocal lattice vectors
     8.767088641  0.009808129 -0.002585793     0.114077851 -0.021312142 -0.030318384
     1.615225536  8.648312176 -0.001734828    -0.000140115  0.115648367 -0.036394386
     2.778054872  2.696390325  8.557470620     0.000034442  0.000017005  0.116840420
  length of vectors
     8.767094509  8.797855423  9.392465761     0.119946521  0.121239910  0.116840427

VASP's OUTCAR for polymorph S395, relaxed in r2SCAN+rVV10
  FREE ENERGIE OF THE ION-ELECTRON SYSTEM (eV)
  ---------------------------------------------------
  free  energy   TOTEN  =      -408.02500499 eV
  energy  without entropy=     -408.02500499  energy(sigma->0) =     -408.02500499
  in kB      -2.21964    -2.26801    -2.12556     0.02924    -0.05832     0.02489
  external pressure =       -2.20 kB  Pullay stress =        0.00 kB
 VOLUME and BASIS-vectors are now :
 -----------------------------------------------------------------------------
  energy-cutoff  :      600.00
  volume of cell :      647.88
      direct lattice vectors                 reciprocal lattice vectors
     8.789076905  0.020811722  0.011594837     0.113875140 -0.021023836 -0.036207218
     1.581632069  8.624475763 -0.033446084    -0.000233670  0.115872271 -0.030855138
     3.138416959  2.281906837  8.545623063    -0.000155422  0.000482029  0.116947334
  length of vectors
     8.789109193  8.768367055  9.385330753     0.121328116  0.119910289  0.116948431
